# A search under pressure: K12Mg4Zn3Sn5F36

DFT here is VASP in r²SCAN+rVV10.

Sn at 2 GPa, as DFT relaxed it:
I41/amd (origin choice 1); a 5.747, b 5.747, c 3.201, α 90.0, β 90.0, γ 90.0
Sn 4a 0.000 0.000 0.000
Sn has 6 neighbours at 2.98–3.20 Å.

VASP's OSZICAR for Sn at 2 GPa, and the stress from its OUTCAR, to which the script adds a correction for the finite basis (the Pulay stress):
       N       E                     dE             d eps       ncg     rms          rms(c)
DAV:   1    -0.484515781246E+02   -0.48452E+02   -0.87150E-01 19472   0.178E+01    0.938E-01
DAV:   2    -0.484576945949E+02   -0.61165E-02   -0.27387E-02 19808   0.459E+00    0.730E-01
DAV:   3    -0.484627805562E+02   -0.50860E-02   -0.13666E-02 17304   0.311E+00    0.122E-01
DAV:   4    -0.484627650581E+02    0.15498E-04   -0.90751E-04 17024   0.146E+00    0.547E-02
DAV:   5    -0.484626714443E+02    0.93614E-04   -0.34231E-04 17536   0.181E-01    0.255E-02
DAV:   6    -0.484626714245E+02    0.19847E-07   -0.37756E-05 13296   0.638E-02    0.603E-03
DAV:   7    -0.484626467529E+02    0.24672E-04   -0.42050E-06 13292   0.582E-02    0.157E-03
DAV:   8    -0.484626575220E+02   -0.10769E-04   -0.46762E-07  8040   0.271E-02    0.173E-03
DAV:   9    -0.484626559591E+02    0.15629E-05   -0.21870E-07  7600   0.165E-02    0.257E-04
DAV:  10    -0.484626561849E+02   -0.22574E-06   -0.17836E-07  7408   0.167E-02
   1 F= -.48462656E+02 E0= -.48460269E+02  d E =-.477388E-02
  in kB      22.38954    22.38954     6.39025     0.00000    -0.00000    -0.00000
  external pressure =       17.06 kB  Pullay stress =        0.00 kB

KZnF3 at 2 GPa, as DFT relaxed it:
Pm-3m; a 4.002, b 4.002, c 4.002, α 90.0, β 90.0, γ 90.0
K 1b 0.500 0.500 0.500
Zn 1a 0.000 0.000 0.000
F 3d 0.500 0.000 0.000
K has 12 F at 2.83 Å; Zn has 6 F at 2.00 Å.

VASP's OSZICAR for KZnF3 at 2 GPa, and the stress from its OUTCAR, to which the script adds a correction for the finite basis (the Pulay stress):
       N       E                     dE             d eps       ncg     rms          rms(c)
DAV:   1    -0.394441320588E+02   -0.39444E+02   -0.63463E-01  2768   0.160E+01    0.128E+00
DAV:   2    -0.394184393438E+02    0.25693E-01   -0.10901E-01  2976   0.106E+01    0.509E-01
DAV:   3    -0.394182982460E+02    0.14110E-03   -0.38723E-03  2944   0.550E-01    0.195E-01
DAV:   4    -0.394180432135E+02    0.25503E-03   -0.12300E-04  3184   0.249E-01    0.848E-02
DAV:   5    -0.394178780155E+02    0.16520E-03   -0.42953E-05  2928   0.582E-02    0.334E-02
DAV:   6    -0.394178513790E+02    0.26636E-04   -0.19643E-06  2352   0.410E-02    0.932E-03
DAV:   7    -0.394178512254E+02    0.15362E-06   -0.67092E-07  2048   0.241E-02
   1 F= -.39417851E+02 E0= -.39417851E+02  d E =-.894207E-33
  in kB      17.11164    17.11164    17.11164     0.00000     0.00000     0.00000
  external pressure =       17.11 kB  Pullay stress =        0.00 kB

K2SnF6 at 2 GPa, as DFT relaxed it:
P-3m1; a 5.727, b 5.727, c 4.454, α 90.0, β 90.0, γ 120.0
K 2d 0.667 0.333 0.789
Sn 1b 0.000 0.000 0.500
F 6i 0.167 0.833 0.739
K has 12 F at 2.67–2.87 Å; Sn has 6 F at 1.97 Å.

VASP's OSZICAR for K2SnF6 at 2 GPa, and the stress from its OUTCAR, to which the script adds a correction for the finite basis (the Pulay stress):
       N       E                     dE             d eps       ncg     rms          rms(c)
DAV:   1    -0.847071168878E+02   -0.84707E+02   -0.17110E+00  3584   0.234E+01    0.176E+00
DAV:   2    -0.847011285538E+02    0.59883E-02   -0.75719E-02  3968   0.274E+00    0.130E+00
DAV:   3    -0.846996119534E+02    0.15166E-02   -0.14843E-02  4576   0.258E+00    0.316E-01
DAV:   4    -0.846996724479E+02   -0.60494E-04   -0.16107E-03  4096   0.641E-01    0.235E-01
DAV:   5    -0.846997172562E+02   -0.44808E-04   -0.13516E-04  4304   0.114E-01    0.504E-02
DAV:   6    -0.846997057209E+02    0.11535E-04   -0.16361E-05  4048   0.971E-02    0.265E-02
DAV:   7    -0.846997097971E+02   -0.40762E-05   -0.70178E-07  2128   0.229E-02    0.128E-02
DAV:   8    -0.846997065413E+02    0.32558E-05   -0.46355E-07  2128   0.108E-02    0.191E-03
DAV:   9    -0.846997063986E+02    0.14263E-06   -0.17287E-07  2112   0.819E-03
   1 F= -.84699706E+02 E0= -.84699706E+02  d E =-.305565E-15
  in kB      17.20339    17.20339    17.12208    -0.00000     0.00000    -0.00000
  external pressure =       17.18 kB  Pullay stress =        0.00 kB

KMgF3 at 2 GPa, as DFT relaxed it:
Pm-3m; a 3.925, b 3.925, c 3.925, α 90.0, β 90.0, γ 90.0
K 1b 0.500 0.500 0.500
Mg 1a 0.000 0.000 0.000
F 3d 0.000 0.500 0.000
K has 12 F at 2.78 Å; Mg has 6 F at 1.96 Å.

VASP's OSZICAR for KMgF3 at 2 GPa, and the stress from its OUTCAR, to which the script adds a correction for the finite basis (the Pulay stress):
       N       E                     dE             d eps       ncg     rms          rms(c)
DAV:   1    -0.387781005925E+02   -0.38778E+02   -0.42541E-01  1472   0.710E+00    0.526E-01
DAV:   2    -0.387750652685E+02    0.30353E-02   -0.20230E-02  2272   0.159E+00    0.469E-01
DAV:   3    -0.387748676425E+02    0.19763E-03   -0.96355E-04  2160   0.263E-01    0.227E-01
DAV:   4    -0.387748654178E+02    0.22247E-05   -0.12017E-04  2160   0.148E-01    0.667E-02
DAV:   5    -0.387748752190E+02   -0.98013E-05   -0.62055E-05  1712   0.514E-02    0.537E-02
DAV:   6    -0.387748730555E+02    0.21635E-05   -0.30898E-06  1840   0.280E-02    0.409E-03
DAV:   7    -0.387748729810E+02    0.74509E-07   -0.65599E-07  1312   0.130E-02
   1 F= -.38774873E+02 E0= -.38774873E+02  d E =-.412095E-32
  in kB      17.12513    17.12513    17.12513    -0.00000    -0.00000    -0.00000
  external pressure =       17.13 kB  Pullay stress =        0.00 kB
